# Searches of neighbouring compositions: CsAlSnAs2

DFT here is VASP in r²SCAN+rVV10. “The potential” is a learned interatomic potential.

The lowest states of the two searches for Cs3Al2Sn3As5, in the potential:
group  atoms  Å³/atom  meV/atom
P21       26    30.95       0.0
P1        26    30.97       1.3
Cmc21     26    31.01       2.9
Pm        26    30.79      24.6
Cm        26    31.57      27.0
P1        26    31.01      27.8
P1        13    33.31      28.6
P1        26    32.88      35.4
Pm        26    31.23      40.1
P1        26    32.26      40.4
P1        26    33.00      42.3
P1        26    31.77      42.4

The lowest of them:
P21; a 5.691, b 14.839, c 9.936, α 90.0, β 106.4, γ 90.0
Cs 2a 0.545 0.503 0.673
Cs 2a 0.792 0.018 0.003
Cs 2a 0.148 0.018 0.648
Al 2a 0.416 0.772 0.794
Al 2a 0.054 0.270 0.146
Sn 2a 0.705 0.194 0.676
Sn 2a 0.247 0.265 0.495
Sn 2a 0.571 0.766 0.143
As 2a 0.078 0.667 0.685
As 2a 0.289 0.168 0.039
As 2a 0.345 0.375 0.313
As 2a 0.281 0.875 0.961
As 2a 0.021 0.336 0.676
Cs has 5 or 7 As at 3.51–4.10 Å; Al has 4 As at 2.45–2.54 Å; Sn has 1 or 3 As at 2.62–2.77 Å.

The lowest states of the two searches for Cs2Al3Sn2As5, in the potential:
group  atoms  Å³/atom  meV/atom
Cm        12    27.43       0.0
Cm        12    28.27       4.9
P-1       24    28.36       8.1
Cm        24    28.90      11.6
Cm        24    29.93      12.5
P1        24    27.83      13.2
Cm        24    30.46      15.3
P-1       24    28.75      15.5
Cm        24    28.57      15.8
Cmc21     24    28.94      16.2
Cc        48    27.66      20.7
P1        24    29.10      21.1

The lowest of them:
Cm; a 15.065, b 4.005, c 11.226, α 90.0, β 103.6, γ 90.0
Cs 2a 0.185 0.000 0.419
Cs 2a 0.354 0.000 0.758
Al 2a 0.152 0.500 0.877
Al 2a 0.053 0.000 0.655
Al 2a 0.484 0.500 0.073
Sn 2a 0.246 0.000 0.138
Sn 2a 0.414 0.000 0.329
As 2a 0.040 0.500 0.196
As 2a 0.149 0.500 0.659
As 2a 0.057 0.000 0.890
As 2a 0.308 0.500 0.019
As 2a 0.413 0.500 0.485
Cs has 6 or 8 As at 3.50–3.94 Å; Al has 4 As at 2.44–2.63 Å; Sn has 2 or 3 As at 2.67–2.69 Å.

The lowest of them:
Cm; a 15.654, b 4.009, c 8.554, α 90.0, β 111.9, γ 90.0
Cs 2a 0.990 0.500 0.079
Cs 2a 0.506 0.000 0.559
Al 2a 0.745 0.500 0.230
Sn 2a 0.795 0.000 0.613
Sn 2a 0.737 0.000 0.905
As 2a 0.843 0.000 0.234
As 2a 0.631 0.500 0.929
As 2a 0.680 0.500 0.453
Cs has 6 As at 3.56–4.00 Å; Al has 4 As at 2.49–2.52 Å; Sn has 2 or 3 As at 2.66–2.70 Å.

The lowest states of the two searches for CsAl2SnAs3, in the potential:
group  atoms  Å³/atom  meV/atom
P1        28    27.39       0.0
P-1       28    27.40       2.0
P-1       28    27.40       2.0
P21/c     28    27.42       6.2
R3m       14    27.20      12.5
P63mc     14    27.22      13.3
R3m       14    27.21      13.5
P21/m     14    28.29      17.0
P21/m     14    28.28      17.0
R3m       14    27.24      17.0
P3m1      14    27.27      17.1
C2/m      14    28.03      18.2

The lowest of them:
P1; a 6.766, b 10.198, c 11.131, α 90.2, β 90.1, γ 93.2
Cs 0.214 0.930 0.870
Cs 0.712 0.929 0.632
Cs 0.290 0.067 0.367
Cs 0.786 0.065 0.130
Al 0.557 0.347 0.540
Al 0.971 0.712 0.359
Al 0.446 0.651 0.461
Al 0.061 0.349 0.960
Al 0.507 0.577 0.838
Al 0.486 0.423 0.158
Al 0.940 0.651 0.036
Al 0.007 0.578 0.658
Sn 0.038 0.316 0.641
Sn 0.463 0.685 0.141
Sn 0.977 0.447 0.347
Sn 0.539 0.317 0.861
As 0.868 0.196 0.829
As 0.367 0.195 0.671
As 0.141 0.568 0.866
As 0.850 0.430 0.123
As 0.831 0.230 0.448
As 0.643 0.800 0.331
As 0.163 0.763 0.546
As 0.332 0.233 0.052
As 0.130 0.799 0.172
As 0.369 0.431 0.367
As 0.641 0.567 0.632
As 0.665 0.765 0.946
Cs has 8 As at 3.60–4.10 Å; Al has 3 or 4 As at 2.44–2.51 Å; Sn has 3 As at 2.62–2.68 Å.

The lowest states of the two searches for Cs5Al3Sn2As6, in the potential:
group  atoms  Å³/atom  meV/atom
P1        16    34.43       0.0
P1        16    32.26       9.2
P1        16    32.25       9.2
P1        16    34.31       9.9
P1        16    34.30       9.9
P1        32    35.24      12.9
P1        16    34.96      13.3
P1        16    34.53      14.4
P1        16    34.15      17.6
P1        16    33.35      19.7
P1        16    34.24      20.3
P1        16    31.78      22.3

The lowest of them:
P1; a 7.939, b 8.278, c 9.020, α 90.3, β 105.1, γ 105.1
Cs 0.416 0.640 0.707
Cs 0.123 0.568 0.223
Cs 0.930 0.008 0.843
Cs 0.442 0.154 0.716
Cs 0.149 0.081 0.283
Al 0.737 0.745 0.381
Al 0.908 0.516 0.558
Al 0.738 0.197 0.386
Sn 0.480 0.911 0.093
Sn 0.512 0.410 0.111
As 0.037 0.802 0.560
As 0.537 0.920 0.409
As 0.721 0.726 0.101
As 0.033 0.289 0.573
As 0.577 0.432 0.429
As 0.733 0.209 0.108
Cs has 4 to 6 As at 3.46–4.04 Å; Al has 3 or 4 As at 2.32–2.67 Å; Sn has 3 As at 2.72–2.78 Å.

The lowest states of the two searches for CsAl3Sn4As6, in the potential:
group  atoms  Å³/atom  meV/atom
R3m       14    25.91       0.0
R3m       14    25.90       0.5
R3m       14    25.87       0.9
P3m1      14    25.90       1.1
P3m1      14    25.91       1.3
P1        42    26.55       1.8
P1        56    26.58       1.9
P1        56    26.58       2.0
P1        56    26.55       2.3
Cm        42    27.33       2.9
R3m       14    26.01       3.1
P1        42    26.54       3.1

The lowest of them:
R3m; a 4.042, b 4.042, c 76.915, α 90.0, β 90.0, γ 120.0
Cs 3a 0.000 0.000 0.223
Al 3a 0.000 0.000 0.136
Al 3a 0.667 0.333 0.093
Al 3a 0.333 0.667 0.178
Sn 3a 0.000 0.000 0.306
Sn 3a 0.667 0.333 0.277
Sn 3a 0.000 0.000 0.014
Sn 3a 0.667 0.333 0.058
As 3a 0.333 0.667 0.260
As 3a 0.333 0.667 0.327
As 3a 0.000 0.000 0.103
As 3a 0.333 0.667 0.145
As 3a 0.667 0.333 0.188
As 3a 0.333 0.667 0.041
Cs has 6 As at 3.53–3.67 Å; Al has 3 or 4 As at 2.45–2.50 Å; Sn has 3 or 6 As at 2.68–3.13 Å.
